# A search for the first reaction for S1: Dy3Au4F13

Its self-consistent runs, the preliminary ones and those for corrections included. Energies and band edges depend on the cutoff and k-points, and different programs and functionals share no zero
| Program | Functional | Cutoff (eV) | Cell | Å³/atom | k-points | Energy (eV) | Pressure (GPa) | Largest force (eV/Å) |
| --- | --- | --- | --- | --- | --- | --- | --- | --- |
| VASP | r2scan+rvv10 (spin, 4f in the core) | 500 | Dy4Au10F42 | 15.832 | 6 | −857.57085 |  | 0.5461 |
| VASP | r2scan+rvv10 (4f in the core) | 600 | Dy4Au10F42 | 14.365 | 3 | −858.34906 | 0.047 | 0.0253 |
| VASP | r2scan+rvv10 (4f in the core) | 600 | Dy4Au10F42 | 14.401 | 4 | −858.35190 | −0.013 | 0.0081 |
| VASP | r2scan+rvv10 (4f in the core) | 600 | Dy4Au10F42 | 14.401 | 14 | −858.35226 | −0.010 | 0.0073 |
| VASP | r2scan+rvv10 (spin) | 500 | K6Cl5 | 34.375 | 8 | −99.92117 |  | 0.0998 |
| VASP | r2scan+rvv10 (spin) | 600 | K6Cl5 | 33.472 | 8 | −99.96918 | −0.011 | 0.0021 |
| VASP | r2scan+rvv10 | 500 | K6Cl5 | 33.472 | 10 | −99.70750 |  | 0.0521 |
| VASP | r2scan+rvv10 (spin) | 500 | K6Cl5 | 33.472 | 10 | −99.95143 |  | 0.0021 |
| VASP | r2scan+rvv10 (spin) | 600 | K6Cl5 | 33.472 | 24 | −99.97040 | 0.054 | 0.0033 |
| VASP | r2scan+rvv10 (spin) | 500 | Cl4K2 | 32.217 | 12 | −48.71531 |  | 0.0514 |
| VASP | r2scan+rvv10 | 600 | Cl4K2 | 30.913 | 9 | −48.74964 | −0.007 | 0.0246 |
| VASP | r2scan+rvv10 | 600 | Cl4K2 | 30.913 | 36 | −48.74955 | 0.051 | 0.0250 |
| VASP | r2scan+rvv10 (spin) | 500 | K1Cl1 | 31.008 | 8 | −18.44474 |  | 0.0000 |
| VASP | r2scan+rvv10 | 600 | K1Cl1 | 30.236 | 8 | −18.45050 | 0.006 | 0.0000 |
| VASP | r2scan+rvv10 | 600 | K1Cl1 | 30.236 | 20 | −18.45070 | 0.049 | 0.0000 |
| VASP | r2scan+rvv10 (spin) | 500 | K2Cl2 | 31.066 | 15 | −36.77317 |  | 0.0047 |
| VASP | r2scan+rvv10 | 600 | K2Cl2 | 30.262 | 12 | −36.78520 | 0.008 | 0.0013 |
| VASP | r2scan+rvv10 | 600 | K2Cl2 | 30.262 | 40 | −36.78557 | 0.051 | 0.0022 |
| VASP | r2scan+rvv10 (spin) | 500 | K4Cl4 | 31.226 | 10 | −73.54196 |  | 0.0143 |
| VASP | r2scan+rvv10 | 600 | K4Cl4 | 30.250 | 8 | −73.57086 | 0.040 | 0.0034 |
| VASP | r2scan+rvv10 | 600 | K4Cl4 | 30.250 | 24 | −73.57118 | 0.061 | 0.0041 |
| VASP | r2scan+rvv10 (spin) | 500 | Au4Cl8 | 26.893 | 14 | −248.40979 |  | 0.0914 |
| VASP | r2scan+rvv10 | 600 | Au4Cl8 | 24.773 | 7 | −248.55080 | −0.010 | 0.0124 |
| VASP | r2scan+rvv10 | 600 | Au4Cl8 | 24.690 | 14 | −248.55196 | −0.007 | 0.0042 |
| VASP | r2scan+rvv10 | 600 | Au4Cl8 | 24.690 | 52 | −248.55072 | 0.077 | 0.0067 |
| VASP | r2scan+rvv10 | 600 | Au4Cl8 | 24.690 | 42 | −248.55073 | 0.077 | 0.0069 |
| VASP | r2scan+rvv10 (spin) | 500 | K2Au2F8 | 16.993 | 6 | −161.17452 |  | 0.0229 |
| VASP | r2scan+rvv10 | 600 | K2Au2F8 | 16.448 | 5 | −161.18798 | 0.047 | 0.0064 |
| VASP | r2scan+rvv10 | 600 | K2Au2F8 | 16.448 | 18 | −161.18787 | 0.052 | 0.0057 |
